# Thermal expansion and heat capacity: V2Fe5Te2S8, polymorph S605

The nominal charges in V2Fe5Te2S8 are V +5, Fe +2, Te -2 and S -2.

Thermal expansion and heat capacity of polymorph S605, from harmonic phonons in the learned potential
| At 300 K | Value | Error bar | The bar covers |
| --- | --- | --- | --- |
| Volume expansion, first order (10⁻⁶/K) | 39.4 | ±11.2 | supercell, mesh and strain |
| Grüneisen parameter, αBV/Cv | 0.95 | ±0.27 | supercell, mesh and strain |
| Cp (J/(K mol of atoms)) | 23.29 | ±0.21 | supercell, mesh and strain; the expansion's bar |
| Vibrational entropy (J/(K mol of atoms)) | 32.74 | ±0.01 | supercell, mesh and strain |
| Static bulk modulus (GPa) | 51.7 | ±0.1 | supercell, mesh and strain |
| Cp (J/(g K)) | 0.443 | ±0.004 | supercell, mesh and strain; the expansion's bar |
| Debye temperature of the hot limit, from the mean square frequency (K) | 383 | not calculated | nothing |

Linear expansion of S605 at 300 K, to first order (10⁻⁶/K)
| Run | Along a | Along b | Along c | Least principal value | Middle | Greatest |
| --- | --- | --- | --- | --- | --- | --- |
| Main | 24.3 | 8.3 | 6.5 | 5.3 | 9.5 | 24.5 |
| Repeated with other settings | 8.6 | 9.9 | 9.7 | 8.6 | 9.1 | 10.4 |

Against temperature
| T (K) | Volume expansion, first order (10⁻⁶/K) | Volume expansion, quasi-harmonic over volume (10⁻⁶/K) | Cp, first order (J/(g K)) | Bulk modulus, quasi-harmonic over volume (GPa) |
| --- | --- | --- | --- | --- |
| 100 | 24.8 | none | 0.277 | none |
| 200 | 36.0 | none | 0.404 | none |
| 300 | 39.4 | none | 0.443 | none |
| 400 | 40.7 | none | 0.461 | none |
| 600 | 41.8 | none | 0.476 | none |
| 900 | 42.2 | none | 0.488 | none |

Sources of the error bar on the first-order volume expansion of S605, added in quadrature
| Source | Arithmetic | Change (10⁻⁶/K) |
| --- | --- | --- |
| supercell, mesh and strain | 28.18 − 39.38 | −11.20 |

Limits and warnings
No bar covers anharmonicity beyond the quasi-harmonic level or the functional's error.
The two runs' linear values differ by over half of their range, so the anisotropy isn't resolved.
For S605 the route over volume gave too little to compare with, so the expansion's bar lacks the two theories' difference, which may be its largest part.
With the force constants interpolated between the supercell's own wave vectors, S605 has imaginary modes down to 1.54i THz, which are left out of any sum that meets them. At q = (5/22, −3/11, −3/11) in the conventional cell's reciprocal axes, interpolation gives 1.54i THz, and a supercell that holds that wave vector gives 1.92i THz. So the structure may distort when cold, and values that hang on the lowest modes are unsure.
The potential has no spins, so magnetic order, its heat capacity and its coupling to the lattice are left out.
In S605 44% of the rms force at 600 K isn't harmonic, so its values at that temperature and above are rough.
For Te in S605 42% of the rms force isn't harmonic at 300 K, so that element's motion is rough from there.
No separate long-range electric term is added to the phonons, so the splitting of longitudinal from transverse optical modes is missing at Γ and rough near it.
Values above room temperature assume that the phase survives. The electrons' heat capacity is left out.

Wall time and hardware
The relaxation and the phonons at rest, under strain and at each volume, with their tests, in the learned potential, for S605 (34 atoms in the cell): 75 s on one H100 and 20 CPU cores, both shared with up to five other calculations.
